# A search for the easiest hydrolysis for S1: LiSn2Pd2Cl9

Its self-consistent runs, the preliminary ones and those for corrections included. Energies and band edges depend on the cutoff and k-points, and different programs and functionals share no zero
| Program | Functional | Cutoff (eV) | Cell | Å³/atom | k-points | Energy (eV) | Pressure (GPa) | Largest force (eV/Å) |
| --- | --- | --- | --- | --- | --- | --- | --- | --- |
| VASP | r2scan+rvv10 (spin) | 500 | Pd2Cl4 | 23.257 | 14 | −69.23004 |  | 0.0046 |
| VASP | r2scan+rvv10 | 600 | Pd2Cl4 | 21.706 | 14 | −69.29580 | −0.017 | 0.0032 |
| VASP | r2scan+rvv10 | 600 | Pd2Cl4 | 21.706 | 64 | −69.29589 | 0.092 | 0.0048 |
| VASP | r2scan+rvv10 | 600 | Pd2Cl4 | 21.706 | 52 | −69.29586 | 0.091 | 0.0048 |
| VASP | r2scan+rvv10 (spin) | 500 | Sn4Cl16 | 35.209 | 6 | −212.02109 |  | 0.0291 |
| VASP | r2scan+rvv10 | 600 | Sn4Cl16 | 30.026 | 4 | −212.37461 | −0.039 | 0.0073 |
| VASP | r2scan+rvv10 | 600 | Sn4Cl16 | 29.821 | 5 | −212.38299 | −0.001 | 0.0052 |
| VASP | r2scan+rvv10 | 600 | Sn4Cl16 | 29.821 | 14 | −212.38515 | 0.055 | 0.0047 |
| VASP | r2scan+rvv10 (spin) | 500 | Sn1Pd3 | 16.046 | 10 | −89.52990 |  | 0.0000 |
| VASP | r2scan+rvv10 | 600 | Sn1Pd3 | 15.871 | 10 | −89.56018 | 0.039 | 0.0000 |
| VASP | r2scan+rvv10 (spin) | 500 | Sn1Pd3 | 15.871 | 28 | −89.56654 |  | 0.0000 |
| VASP | r2scan+rvv10 | 500 | Sn1Pd3 | 15.871 | 28 | −89.56654 |  | 0.0000 |
| VASP | r2scan+rvv10 | 600 | Sn1Pd3 | 15.871 | 84 | −89.60040 | −0.164 | 0.0000 |
| VASP | r2scan+rvv10 (spin) | 500 | Sn1Li2Cl6 | 22.368 | 7 | −81.56321 |  | 0.0096 |
| VASP | r2scan+rvv10 | 600 | Sn1Li2Cl6 | 22.362 | 7 | −81.58458 | 0.012 | 0.0019 |
| VASP | r2scan+rvv10 | 600 | Sn1Li2Cl6 | 22.362 | 19 | −81.58543 | 0.081 | 0.0025 |
| VASP | r2scan+rvv10 | 600 | O1H2 | 650.000 | 1 | −15.06426 | −0.002 | 0.0012 |
| VASP | r2scan+rvv10 | 600 | O1H2 | 650.000 | 1 | −15.06427 | −0.002 | 0.0012 |
| VASP | r2scan+rvv10 | 600 | Cl1H1 | 975.000 | 1 | −10.09777 | −0.000 | 0.0006 |
| VASP | r2scan+rvv10 | 600 | Cl1H1 | 975.000 | 1 | −10.09776 | −0.000 | 0.0006 |
| VASP | r2scan+rvv10 (spin) | 500 | Sn2O4 | 12.091 | 15 | −83.33456 |  | 0.0493 |
| VASP | r2scan+rvv10 | 600 | Sn2O4 | 12.034 | 12 | −83.33603 | −0.226 | 0.0032 |
| VASP | r2scan+rvv10 | 600 | Sn2O4 | 12.034 | 42 | −83.34061 | −0.148 | 0.0051 |
